# A molecule's splitting by DFT for F1-1: Lu6GeAu

Its self-consistent runs, the preliminary ones and those for corrections included. Energies and band edges depend on the cutoff and k-points, and different programs and functionals share no zero. A gap that is reported also takes in k-points off these meshes
| Program | Functional | Cutoff (eV) | Cell | Å³/atom | k-points | Energy (eV) | Band edges on its mesh (eV) | Pressure (GPa) | Largest force (eV/Å) |
| --- | --- | --- | --- | --- | --- | --- | --- | --- | --- |
| Our DFT code | r2scan | 500 | Lu24Au4Ge4 | 25.677 | 6 | −423730.53795 |  | 0.428 | 0.0372 |
| Our DFT code | r2scan | 500 | Lu24Au4Ge4 | 25.867 | 16 | −423730.52764 |  | −0.001 | 0.0029 |
| Our DFT code | r2scan | 500 | Lu24Au4Ge4 | 25.867 | 30 | −423730.52576 |  | 0.001 | 0.0079 |
| Our DFT code | r2scan | 500 | Lu24Au4Ge4 | 66.183 | 6 | −423715.76917 |  | −0.457 | 0.3324 |
| Our DFT code | r2scan | 500 | O1H2 | 650.000 | 1 | −600.36901 | −7.5530 −0.3188 | −0.000 | 0.0027 |
| Our DFT code | r2scan | 500 | Lu24Au4Ge4O1H2 | 60.510 | 6 | −424317.20215 |  | −0.490 | 0.3805 |
| Our DFT code | r2scan | 500 | Lu24Au4Ge4 | 66.183 | 6 | −423715.76583 |  | −0.461 | 0.3340 |
| Our DFT code | r2scan | 500 | Lu24Au4Ge4O1H2 | 60.510 | 6 | −424317.04356 |  | −0.459 | 0.3537 |
| Our DFT code | r2scan | 500 | Lu24Au4Ge4 | 66.183 | 6 | −423715.76584 |  | −0.461 | 0.3340 |
| Our DFT code | r2scan | 500 | Lu24Au4Ge4O1H2 | 60.510 | 6 | −424317.14236 |  | −0.483 | 0.4283 |
| Our DFT code | r2scan | 500 | Lu24Au4Ge4O1H2 | 60.510 | 6 | −424317.05577 |  | −0.497 | 0.3682 |
| Our DFT code | r2scan | 500 | Lu24Au4Ge4O1H2 | 60.510 | 6 | −424317.16457 |  | −0.380 | 0.3313 |
| Our DFT code | r2scan | 500 | Lu24Au4Ge4O1H2 | 60.510 | 6 | −424317.06095 |  | −0.439 | 0.3221 |
| Our DFT code | r2scan | 500 | Lu24Au4Ge4O1H2 | 60.510 | 6 | −424317.22788 |  | −0.488 | 0.3914 |
| Our DFT code | r2scan | 500 | Lu24Au4Ge4O1H2 | 60.510 | 6 | −424317.22889 |  | −0.481 | 0.3873 |
| Our DFT code | r2scan | 500 | Lu24Au4Ge4O1H2 | 60.510 | 6 | −424317.29301 |  | −0.492 | 0.9940 |
| Our DFT code | r2scan | 500 | Lu24Au4Ge4O1H2 | 60.510 | 6 | −424317.20265 |  | −0.431 | 0.3142 |
| Our DFT code | r2scan | 500 | Lu24Au4Ge4O1H2 | 60.510 | 6 | −424317.21163 |  | −0.424 | 0.3201 |
| Our DFT code | r2scan | 500 | Lu24Au4Ge4O1H2 | 60.510 | 6 | −424317.21241 |  | −0.419 | 0.3274 |
| Our DFT code | r2scan | 500 | Lu24Au4Ge4O1H2 | 60.510 | 6 | −424317.24907 |  | −0.441 | 0.6580 |
| Our DFT code | r2scan | 500 | Lu24Au4Ge4O1H2 | 60.510 | 6 | −424317.17099 |  | −0.456 | 0.3834 |
| Our DFT code | r2scan | 500 | Lu24Au4Ge4O1H2 | 60.510 | 6 | −424317.17454 |  | −0.469 | 0.3739 |
| Our DFT code | r2scan | 500 | Lu24Au4Ge4O1H2 | 60.510 | 6 | −424317.17597 |  | −0.469 | 0.3599 |
| Our DFT code | r2scan | 500 | Lu24Au4Ge4O1H2 | 60.510 | 6 | −424317.23422 |  | −0.476 | 0.9466 |
| Our DFT code | r2scan | 500 | Lu24Au4Ge4O1H2 | 60.510 | 6 | −424316.17816 |  | −0.474 | 0.3353 |
| Our DFT code | r2scan | 500 | Lu24Au4Ge4O1H2 | 60.510 | 6 | −424316.21537 |  | −0.479 | 0.3357 |
| Our DFT code | r2scan | 500 | Lu24Au4Ge4O1H2 | 60.510 | 6 | −424316.27655 |  | −0.485 | 0.3362 |
| Our DFT code | r2scan | 500 | Lu24Au4Ge4O1H2 | 60.510 | 6 | −424316.38432 |  | −0.494 | 0.3762 |
| Our DFT code | r2scan | 500 | Lu24Au4Ge4O1H2 | 60.510 | 6 | −424316.56030 |  | −0.505 | 0.6210 |
| Our DFT code | r2scan | 500 | Lu24Au4Ge4O1H2 | 60.510 | 6 | −424316.80978 |  | −0.505 | 0.8309 |
| Our DFT code | r2scan | 500 | Lu24Au4Ge4O1H2 | 60.510 | 6 | −424316.97752 |  | −0.456 | 0.8078 |
| Our DFT code | r2scan | 500 | Lu24Au4Ge4O1H2 | 60.510 | 6 | −424317.01429 |  | −0.449 | 0.4376 |
| Our DFT code | r2scan | 500 | Lu24Au4Ge4O1H2 | 60.510 | 6 | −424317.04201 |  | −0.422 | 0.3327 |
| Our DFT code | r2scan | 500 | Lu24Au4Ge4O1H2 | 60.510 | 6 | −424317.01603 |  | −0.393 | 0.5563 |
| Our DFT code | r2scan | 500 | Lu24Au4Ge4O1H2 | 60.510 | 6 | −424316.96748 |  | −0.411 | 0.5760 |
| Our DFT code | r2scan | 500 | Lu24Au4Ge4O1H2 | 60.510 | 6 | −424316.92708 |  | −0.446 | 0.7204 |
| Our DFT code | r2scan | 500 | Lu24Au4Ge4O1H2 | 60.510 | 6 | −424316.95736 |  | −0.501 | 0.3961 |
| Our DFT code | r2scan | 500 | Lu24Au4Ge4O1H2 | 60.510 | 6 | −424317.59347 |  | −0.609 | 2.6678 |
| Our DFT code | r2scan | 500 | Lu24Au4Ge4O1H2 | 60.510 | 6 | −424316.69069 |  | −0.504 | 3.0047 |
| Our DFT code | r2scan | 500 | Lu24Au4Ge4O1H2 | 60.510 | 6 | −424316.94119 |  | −0.474 | 0.4664 |
| Our DFT code | r2scan | 500 | Lu24Au4Ge4O1H2 | 60.510 | 6 | −424316.95538 |  | −0.485 | 0.4542 |
| Our DFT code | r2scan | 500 | Lu24Au4Ge4O1H2 | 60.510 | 6 | −424316.94528 |  | −0.451 | 0.9159 |
| Our DFT code | r2scan | 500 | Lu24Au4Ge4O1H2 | 60.510 | 6 | −424316.95889 |  | −0.462 | 0.4904 |
| Our DFT code | r2scan | 500 | Lu24Au4Ge4O1H2 | 60.510 | 6 | −424316.96222 |  | −0.468 | 0.3330 |
| Our DFT code | r2scan | 500 | Lu24Au4Ge4O1H2 | 60.510 | 6 | −424316.96451 |  | −0.463 | 0.3296 |
| Our DFT code | r2scan | 500 | Lu24Au4Ge4O1H2 | 60.510 | 6 | −424316.96505 |  | −0.462 | 0.3289 |
| Our DFT code | r2scan | 500 | Lu24Au4Ge4O1H2 | 60.510 | 6 | −424316.96571 |  | −0.458 | 0.3278 |
| Our DFT code | r2scan | 500 | Lu24Au4Ge4O1H2 | 60.510 | 6 | −424316.96690 |  | −0.463 | 0.3324 |
| Our DFT code | r2scan | 500 | Lu24Au4Ge4O1H2 | 60.510 | 6 | −424316.96740 |  | −0.466 | 0.3320 |
| Our DFT code | r2scan | 500 | Lu24Au4Ge4O1H2 | 60.510 | 6 | −424316.96814 |  | −0.463 | 0.3337 |
| Our DFT code | r2scan | 500 | Lu24Au4Ge4O1H2 | 60.510 | 6 | −424316.96924 |  | −0.469 | 0.3263 |
| Our DFT code | r2scan | 500 | Lu24Au4Ge4O1H2 | 60.510 | 6 | −424316.18595 |  | −0.474 | 0.3353 |
| Our DFT code | r2scan | 500 | Lu24Au4Ge4O1H2 | 60.510 | 6 | −424316.22590 |  | −0.479 | 0.3357 |
| Our DFT code | r2scan | 500 | Lu24Au4Ge4O1H2 | 60.510 | 6 | −424316.29343 |  | −0.486 | 0.3362 |
| Our DFT code | r2scan | 500 | Lu24Au4Ge4O1H2 | 60.510 | 6 | −424316.40600 |  | −0.495 | 0.4131 |
| Our DFT code | r2scan | 500 | Lu24Au4Ge4O1H2 | 60.510 | 6 | −424316.54866 |  | −0.504 | 0.6069 |
| Our DFT code | r2scan | 500 | Lu24Au4Ge4O1H2 | 60.510 | 6 | −424316.80301 |  | −0.510 | 0.8320 |
| Our DFT code | r2scan | 500 | Lu24Au4Ge4O1H2 | 60.510 | 6 | −424316.92949 |  | −0.451 | 1.8641 |
| Our DFT code | r2scan | 500 | Lu24Au4Ge4O1H2 | 60.510 | 6 | −424316.98751 |  | −0.474 | 0.4863 |
| Our DFT code | r2scan | 500 | Lu24Au4Ge4O1H2 | 60.510 | 6 | −424316.96290 |  | −0.465 | 0.5288 |
| Our DFT code | r2scan | 500 | Lu24Au4Ge4O1H2 | 60.510 | 6 | −424316.92244 |  | −0.478 | 0.4803 |
| Our DFT code | r2scan | 500 | Lu24Au4Ge4O1H2 | 60.510 | 6 | −424316.89727 |  | −0.478 | 1.0842 |
| Our DFT code | r2scan | 500 | Lu24Au4Ge4O1H2 | 60.510 | 6 | −424316.91394 |  | −0.504 | 0.3409 |
| Our DFT code | r2scan | 500 | Lu24Au4Ge4O1H2 | 60.510 | 6 | −424316.93198 |  | −0.496 | 0.4631 |
| Our DFT code | r2scan | 500 | Lu24Au4Ge4O1H2 | 60.510 | 6 | −424317.39077 |  | −0.588 | 2.5090 |
| Our DFT code | r2scan | 500 | Lu24Au4Ge4O1H2 | 60.510 | 6 | −424316.72898 |  | −0.583 | 1.6519 |
| Our DFT code | r2scan | 500 | Lu24Au4Ge4O1H2 | 60.510 | 6 | −424316.91741 |  | −0.532 | 0.4830 |
| Our DFT code | r2scan | 500 | Lu24Au4Ge4O1H2 | 60.510 | 6 | −424316.92472 |  | −0.509 | 0.5820 |
| Our DFT code | r2scan | 500 | Lu24Au4Ge4O1H2 | 60.510 | 6 | −424316.93556 |  | −0.478 | 0.3555 |
| Our DFT code | r2scan | 500 | Lu24Au4Ge4O1H2 | 60.510 | 6 | −424316.93740 |  | −0.495 | 0.3567 |
| Our DFT code | r2scan | 500 | Lu24Au4Ge4O1H2 | 60.510 | 6 | −424316.93691 |  | −0.483 | 0.3517 |
| Our DFT code | r2scan | 500 | Lu24Au4Ge4O1H2 | 60.510 | 6 | −424316.93897 |  | −0.483 | 0.3471 |
| Our DFT code | r2scan | 500 | Lu24Au4Ge4O1H2 | 60.510 | 6 | −424316.17803 |  | −0.473 | 0.3352 |
| Our DFT code | r2scan | 500 | Lu24Au4Ge4O1H2 | 60.510 | 6 | −424316.25290 |  | −0.512 | 0.3630 |
| Our DFT code | r2scan | 500 | Lu24Au4Ge4O1H2 | 60.510 | 6 | −424316.44521 |  | −0.578 | 0.3843 |
| Our DFT code | r2scan | 500 | Lu24Au4Ge4O1H2 | 60.510 | 6 | −424316.83032 |  | −0.612 | 0.4325 |
| Our DFT code | r2scan | 500 | Lu24Au4Ge4O1H2 | 60.510 | 6 | −424316.96097 |  | −0.432 | 0.3672 |
| Our DFT code | r2scan | 500 | Lu24Au4Ge4O1H2 | 60.510 | 6 | −424317.03282 |  | −0.438 | 0.3574 |
| Our DFT code | r2scan | 500 | Lu24Au4Ge4O1H2 | 60.510 | 6 | −424317.12842 |  | −0.431 | 0.3314 |
| Our DFT code | r2scan | 500 | Lu24Au4Ge4O1H2 | 60.510 | 6 | −424317.23372 |  | −0.440 | 0.3053 |
| Our DFT code | r2scan | 500 | Lu24Au4Ge4O1H2 | 60.510 | 6 | −424317.28414 |  | −0.427 | 0.2938 |
| Our DFT code | r2scan | 500 | Lu24Au4Ge4O1H2 | 60.510 | 6 | −424317.26183 |  | −0.443 | 0.3064 |
| Our DFT code | r2scan | 500 | Lu24Au4Ge4O1H2 | 60.510 | 6 | −424317.20591 |  | −0.426 | 0.3311 |
| Our DFT code | r2scan | 500 | Lu24Au4Ge4O1H2 | 60.510 | 6 | −424317.14226 |  | −0.391 | 0.3360 |
| Our DFT code | r2scan | 500 | Lu24Au4Ge4O1H2 | 60.510 | 6 | −424316.88318 |  | −0.391 | 0.6265 |
| Our DFT code | r2scan | 500 | Lu24Au4Ge4O1H2 | 60.510 | 6 | −424317.82589 |  | −0.312 | 3.5497 |
| Our DFT code | r2scan | 500 | Lu24Au4Ge4O1H2 | 60.510 | 6 | −424316.87711 |  | −0.413 | 0.6613 |
| Our DFT code | r2scan | 500 | Lu24Au4Ge4O1H2 | 60.510 | 6 | −424316.84974 |  | −0.446 | 1.1406 |
| Our DFT code | r2scan | 500 | Lu24Au4Ge4O1H2 | 60.510 | 6 | −424316.89169 |  | −0.414 | 0.3674 |
| Our DFT code | r2scan | 500 | Lu24Au4Ge4O1H2 | 60.510 | 6 | −424316.89679 |  | −0.439 | 0.5672 |
| Our DFT code | r2scan | 500 | Lu24Au4Ge4O1H2 | 60.510 | 6 | −424316.90010 |  | −0.443 | 0.3814 |
| Our DFT code | r2scan | 500 | Lu24Au4Ge4O1H2 | 60.510 | 6 | −424316.90705 |  | −0.444 | 0.3807 |
| Our DFT code | r2scan | 500 | Lu24Au4Ge4O1H2 | 60.510 | 6 | −424316.94129 |  | −0.448 | 0.8058 |
| Our DFT code | r2scan | 500 | Lu24Au4Ge4O1H2 | 60.510 | 6 | −424317.02614 |  | −0.453 | 1.4186 |
| Our DFT code | r2scan | 500 | Lu24Au4Ge4O1H2 | 60.510 | 6 | −424317.15404 |  | −0.454 | 1.9499 |
| Our DFT code | r2scan | 500 | Lu24Au4Ge4O1H2 | 60.510 | 6 | −424317.31703 |  | −0.456 | 2.3387 |
| Our DFT code | r2scan | 500 | Lu24Au4Ge4O1H2 | 60.510 | 6 | −424317.46809 |  | −0.459 | 2.5420 |
| Our DFT code | r2scan | 500 | Lu24Au4Ge4O1H2 | 60.510 | 6 | −424317.69057 |  | −0.462 | 2.6736 |
| Our DFT code | r2scan | 500 | Lu24Au4Ge4O1H2 | 60.510 | 6 | −424317.98748 |  | −0.465 | 2.6656 |
| Our DFT code | r2scan | 500 | Lu24Au4Ge4O1H2 | 60.510 | 6 | −424318.33949 |  | −0.458 | 2.1914 |
| Our DFT code | r2scan | 500 | Lu24Au4Ge4O1H2 | 60.510 | 6 | −424318.71131 |  | −0.469 | 1.2459 |
| Our DFT code | r2scan | 500 | Lu24Au4Ge4O1H2 | 60.510 | 6 | −424318.88094 |  | −0.465 | 0.5980 |
| Our DFT code | r2scan | 500 | Lu24Au4Ge4O1H2 | 60.510 | 6 | −424318.94403 |  | −0.491 | 1.0051 |
| Our DFT code | r2scan | 500 | Lu24Au4Ge4O1H2 | 60.510 | 6 | −424318.95853 |  | −0.457 | 0.5316 |
| Our DFT code | r2scan | 500 | Lu24Au4Ge4O1H2 | 60.510 | 6 | −424318.95391 |  | −0.469 | 0.5289 |
| Our DFT code | r2scan | 500 | Lu24Au4Ge4O1H2 | 60.510 | 6 | −424318.95572 |  | −0.427 | 0.6227 |
| Our DFT code | r2scan | 500 | Lu24Au4Ge4O1H2 | 60.510 | 6 | −424318.96513 |  | −0.449 | 0.3608 |
| Our DFT code | r2scan | 500 | Lu24Au4Ge4O1H2 | 60.510 | 6 | −424316.17543 |  | −0.474 | 0.3323 |
| Our DFT code | r2scan | 500 | Lu24Au4Ge4O1H2 | 60.510 | 6 | −424316.20860 |  | −0.475 | 0.3321 |
| Our DFT code | r2scan | 500 | Lu24Au4Ge4O1H2 | 60.510 | 6 | −424316.26848 |  | −0.482 | 0.3317 |
| Our DFT code | r2scan | 500 | Lu24Au4Ge4O1H2 | 60.510 | 6 | −424316.35509 |  | −0.489 | 0.3464 |
| Our DFT code | r2scan | 500 | Lu24Au4Ge4O1H2 | 60.510 | 6 | −424316.48754 |  | −0.498 | 0.5406 |
| Our DFT code | r2scan | 500 | Lu24Au4Ge4O1H2 | 60.510 | 6 | −424316.73111 |  | −0.503 | 0.7848 |
| Our DFT code | r2scan | 500 | Lu24Au4Ge4O1H2 | 60.510 | 6 | −424316.91217 |  | −0.477 | 0.7350 |
| Our DFT code | r2scan | 500 | Lu24Au4Ge4O1H2 | 60.510 | 6 | −424316.98783 |  | −0.443 | 0.5406 |
| Our DFT code | r2scan | 500 | Lu24Au4Ge4O1H2 | 60.510 | 6 | −424317.00209 |  | −0.403 | 0.5441 |
| Our DFT code | r2scan | 500 | Lu24Au4Ge4O1H2 | 60.510 | 6 | −424316.96080 |  | −0.365 | 0.9437 |
| Our DFT code | r2scan | 500 | Lu24Au4Ge4O1H2 | 60.510 | 6 | −424316.91226 |  | −0.362 | 1.1361 |
| Our DFT code | r2scan | 500 | Lu24Au4Ge4O1H2 | 60.510 | 6 | −424316.85873 |  | −0.375 | 1.3669 |
| Our DFT code | r2scan | 500 | Lu24Au4Ge4O1H2 | 60.510 | 6 | −424316.84420 |  | −0.389 | 1.5204 |
| Our DFT code | r2scan | 500 | Lu24Au4Ge4O1H2 | 60.510 | 6 | −424317.64191 |  | −0.599 | 2.8142 |
| Our DFT code | r2scan | 500 | Lu24Au4Ge4O1H2 | 60.510 | 6 | −424316.66573 |  | −0.295 | 4.4772 |
| Our DFT code | r2scan | 500 | Lu24Au4Ge4O1H2 | 60.510 | 6 | −424316.84563 |  | −0.381 | 1.6311 |
| Our DFT code | r2scan | 500 | Lu24Au4Ge4O1H2 | 60.510 | 6 | −424316.87844 |  | −0.446 | 0.9213 |
| Our DFT code | r2scan | 500 | Lu24Au4Ge4O1H2 | 60.510 | 6 | −424316.75322 |  | −0.413 | 2.9184 |
| Our DFT code | r2scan | 500 | Lu24Au4Ge4O1H2 | 60.510 | 6 | −424316.86330 |  | −0.413 | 0.6059 |
| Our DFT code | r2scan | 500 | Lu24Au4Ge4O1H2 | 60.510 | 6 | −424316.82976 |  | −0.349 | 0.4562 |
| Our DFT code | r2scan | 500 | Lu24Au4Ge4O1H2 | 60.510 | 6 | −424316.83123 |  | −0.329 | 0.4846 |
| Our DFT code | r2scan | 500 | Lu24Au4Ge4O1H2 | 60.510 | 6 | −424316.82686 |  | −0.332 | 0.4756 |
| Our DFT code | r2scan | 500 | Lu24Au4Ge4O1H2 | 60.510 | 6 | −424316.79147 |  | −0.342 | 0.5277 |
| Our DFT code | r2scan | 500 | Lu24Au4Ge4O1H2 | 60.510 | 6 | −424316.81913 |  | −0.358 | 0.4461 |
| Our DFT code | r2scan | 500 | Lu24Au4Ge4O1H2 | 60.510 | 6 | −424316.84469 |  | −0.349 | 0.3857 |
| Our DFT code | r2scan | 500 | Lu24Au4Ge4O1H2 | 60.510 | 6 | −424316.81583 |  | −0.326 | 0.4301 |
| Our DFT code | r2scan | 500 | Lu24Au4Ge4O1H2 | 60.510 | 6 | −424316.69468 |  | −0.279 | 0.5042 |
| Our DFT code | r2scan | 500 | Lu24Au4Ge4O1H2 | 60.510 | 6 | −424316.73406 |  | −0.376 | 0.4904 |
| Our DFT code | r2scan | 500 | Lu24Au4Ge4O1H2 | 60.510 | 6 | −424316.78190 |  | −0.410 | 0.4943 |
| Our DFT code | r2scan | 500 | Lu24Au4Ge4O1H2 | 60.510 | 6 | −424316.73928 |  | −0.540 | 0.4936 |
| Our DFT code | r2scan | 500 | Lu24Au4Ge4O1H2 | 60.510 | 6 | −424316.66229 |  | −0.665 | 0.6042 |
| Our DFT code | r2scan | 500 | Lu24Au4Ge4O1H2 | 60.510 | 6 | −424316.63919 |  | −0.708 | 0.5657 |
| Our DFT code | r2scan | 500 | Lu24Au4Ge4O1H2 | 60.510 | 6 | −424316.66145 |  | −0.684 | 0.5903 |
| Our DFT code | r2scan | 500 | Lu24Au4Ge4O1H2 | 60.510 | 6 | −424316.39753 |  | −0.791 | 1.6787 |
| Our DFT code | r2scan | 500 | Lu24Au4Ge4O1H2 | 60.510 | 6 | −424316.37058 |  | −0.760 | 0.7747 |
| Our DFT code | r2scan | 500 | Lu24Au4Ge4O1H2 | 60.510 | 6 | −424316.18440 |  | −0.475 | 0.3388 |
| Our DFT code | r2scan | 500 | Lu24Au4Ge4O1H2 | 60.510 | 6 | −424316.21998 |  | −0.478 | 0.3406 |
| Our DFT code | r2scan | 500 | Lu24Au4Ge4O1H2 | 60.510 | 6 | −424316.27970 |  | −0.484 | 0.3421 |
| Our DFT code | r2scan | 500 | Lu24Au4Ge4O1H2 | 60.510 | 6 | −424316.38036 |  | −0.493 | 0.3699 |
| Our DFT code | r2scan | 500 | Lu24Au4Ge4O1H2 | 60.510 | 6 | −424316.55047 |  | −0.504 | 0.6108 |
| Our DFT code | r2scan | 500 | Lu24Au4Ge4O1H2 | 60.510 | 6 | −424316.79160 |  | −0.506 | 0.8071 |
| Our DFT code | r2scan | 500 | Lu24Au4Ge4O1H2 | 60.510 | 6 | −424316.92760 |  | −0.474 | 0.6597 |
| Our DFT code | r2scan | 500 | Lu24Au4Ge4O1H2 | 60.510 | 6 | −424316.97992 |  | −0.453 | 0.4527 |
| Our DFT code | r2scan | 500 | Lu24Au4Ge4O1H2 | 60.510 | 6 | −424316.99169 |  | −0.427 | 0.4089 |
| Our DFT code | r2scan | 500 | Lu24Au4Ge4O1H2 | 60.510 | 6 | −424316.95433 |  | −0.416 | 0.4134 |
| Our DFT code | r2scan | 500 | Lu24Au4Ge4O1H2 | 60.510 | 6 | −424316.90913 |  | −0.437 | 0.4993 |
| Our DFT code | r2scan | 500 | Lu24Au4Ge4O1H2 | 60.510 | 6 | −424316.90999 |  | −0.458 | 0.5179 |
| Our DFT code | r2scan | 500 | Lu24Au4Ge4O1H2 | 60.510 | 6 | −424316.91667 |  | −0.409 | 1.3275 |
| Our DFT code | r2scan | 500 | Lu24Au4Ge4O1H2 | 60.510 | 6 | −424317.74981 |  | −0.610 | 2.8098 |
| Our DFT code | r2scan | 500 | Lu24Au4Ge4O1H2 | 60.510 | 6 | −424316.75808 |  | −0.499 | 1.6308 |
| Our DFT code | r2scan | 500 | Lu24Au4Ge4O1H2 | 60.510 | 6 | −424316.89935 |  | −0.457 | 0.4912 |
| Our DFT code | r2scan | 500 | Lu24Au4Ge4O1H2 | 60.510 | 6 | −424316.91437 |  | −0.468 | 0.7274 |
| Our DFT code | r2scan | 500 | Lu24Au4Ge4O1H2 | 60.510 | 6 | −424316.92091 |  | −0.452 | 0.3644 |
| Our DFT code | r2scan | 500 | Lu24Au4Ge4O1H2 | 60.510 | 6 | −424316.92294 |  | −0.478 | 0.3598 |
| Our DFT code | r2scan | 500 | Lu24Au4Ge4O1H2 | 60.510 | 6 | −424316.92548 |  | −0.483 | 0.3437 |
| Our DFT code | r2scan | 500 | Lu24Au4Ge4O1H2 | 60.510 | 6 | −424316.92789 |  | −0.484 | 0.3304 |
| Our DFT code | r2scan | 500 | Lu24Au4Ge4O1H2 | 60.510 | 6 | −424316.93208 |  | −0.491 | 0.3316 |
| Our DFT code | r2scan | 500 | Lu24Au4Ge4O1H2 | 60.510 | 6 | −424316.93399 |  | −0.472 | 0.3473 |
| Our DFT code | r2scan | 500 | Lu24Au4Ge4O1H2 | 60.510 | 6 | −424316.93724 |  | −0.487 | 0.3434 |
| Our DFT code | r2scan | 500 | Lu24Au4Ge4O1H2 | 60.510 | 6 | −424316.93822 |  | −0.480 | 0.3426 |
| Our DFT code | r2scan | 500 | Lu24Au4Ge4O1H2 | 60.510 | 6 | −424316.93959 |  | −0.471 | 0.3447 |
| Our DFT code | r2scan | 500 | Lu24Au4Ge4O1H2 | 60.510 | 6 | −424316.94148 |  | −0.469 | 0.3439 |
| Our DFT code | r2scan | 500 | Lu24Au4Ge4O1H2 | 60.510 | 6 | −424316.94296 |  | −0.475 | 0.3472 |
| Our DFT code | r2scan | 500 | Lu24Au4Ge4O1H2 | 60.510 | 6 | −424316.94429 |  | −0.478 | 0.3460 |
| Our DFT code | r2scan | 500 | Lu24Au4Ge4O1H2 | 60.510 | 6 | −424316.94507 |  | −0.479 | 0.3456 |
| Our DFT code | r2scan | 500 | Lu24Au4Ge4O1H2 | 60.510 | 6 | −424316.17561 |  | −0.474 | 0.3321 |
| Our DFT code | r2scan | 500 | Lu24Au4Ge4O1H2 | 60.510 | 6 | −424316.22387 |  | −0.479 | 0.3320 |
| Our DFT code | r2scan | 500 | Lu24Au4Ge4O1H2 | 60.510 | 6 | −424316.32110 |  | −0.488 | 0.3315 |
| Our DFT code | r2scan | 500 | Lu24Au4Ge4O1H2 | 60.510 | 6 | −424316.49946 |  | −0.498 | 0.5744 |
| Our DFT code | r2scan | 500 | Lu24Au4Ge4O1H2 | 60.510 | 6 | −424316.80079 |  | −0.481 | 0.7177 |
| Our DFT code | r2scan | 500 | Lu24Au4Ge4O1H2 | 60.510 | 6 | −424316.89678 |  | −0.451 | 0.5684 |
| Our DFT code | r2scan | 500 | Lu24Au4Ge4O1H2 | 60.510 | 6 | −424316.99081 |  | −0.447 | 0.5366 |
| Our DFT code | r2scan | 500 | Lu24Au4Ge4O1H2 | 60.510 | 6 | −424317.08135 |  | −0.444 | 0.4399 |
| Our DFT code | r2scan | 500 | Lu24Au4Ge4O1H2 | 60.510 | 6 | −424317.14143 |  | −0.447 | 0.4179 |
| Our DFT code | r2scan | 500 | Lu24Au4Ge4O1H2 | 60.510 | 6 | −424317.14122 |  | −0.465 | 1.1061 |
| Our DFT code | r2scan | 500 | Lu24Au4Ge4O1H2 | 60.510 | 6 | −424317.06571 |  | −0.431 | 0.9590 |
| Our DFT code | r2scan | 500 | Lu24Au4Ge4O1H2 | 60.510 | 6 | −424316.91304 |  | −0.409 | 0.8310 |
| Our DFT code | r2scan | 500 | Lu24Au4Ge4O1H2 | 60.510 | 6 | −424316.72597 |  | −0.353 | 1.7510 |
| Our DFT code | r2scan | 500 | Lu24Au4Ge4O1H2 | 60.510 | 6 | −424317.38219 |  | −0.410 | 2.9061 |
| Our DFT code | r2scan | 500 | Lu24Au4Ge4O1H2 | 60.510 | 6 | −424316.79703 |  | −0.418 | 0.5040 |
| Our DFT code | r2scan | 500 | Lu24Au4Ge4O1H2 | 60.510 | 6 | −424316.75053 | 3.8327 3.8396 | −0.451 | 0.7131 |
| Our DFT code | r2scan | 500 | Lu24Au4Ge4O1H2 | 60.510 | 6 | −424316.82808 |  | −0.440 | 0.4126 |
| Our DFT code | r2scan | 500 | Lu24Au4Ge4O1H2 | 60.510 | 6 | −424316.84227 |  | −0.446 | 0.5956 |
| Our DFT code | r2scan | 500 | Lu24Au4Ge4O1H2 | 60.510 | 6 | −424316.84897 |  | −0.435 | 0.4768 |
| Our DFT code | r2scan | 500 | Lu24Au4Ge4O1H2 | 60.510 | 6 | −424316.84719 |  | −0.442 | 0.3661 |
| Our DFT code | r2scan | 500 | Lu24Au4Ge4O1H2 | 60.510 | 6 | −424316.84639 |  | −0.434 | 0.3671 |
| Our DFT code | r2scan | 500 | Lu24Au4Ge4O1H2 | 60.510 | 6 | −424316.85496 |  | −0.437 | 0.3746 |
| Our DFT code | r2scan | 500 | Lu24Au4Ge4O1H2 | 60.510 | 6 | −424316.86201 |  | −0.420 | 0.4101 |
| Our DFT code | r2scan | 500 | Lu24Au4Ge4O1H2 | 60.510 | 6 | −424316.86348 |  | −0.432 | 0.3748 |
| Our DFT code | r2scan | 500 | Lu24Au4Ge4O1H2 | 60.510 | 6 | −424316.86594 |  | −0.437 | 0.3741 |
| Our DFT code | r2scan | 500 | Lu24Au4Ge4O1H2 | 60.510 | 6 | −424316.87100 |  | −0.446 | 0.3664 |
| Our DFT code | r2scan | 500 | Lu24Au4Ge4O1H2 | 60.510 | 6 | −424316.87434 |  | −0.426 | 0.3699 |
| Our DFT code | r2scan | 500 | Lu24Au4Ge4O1H2 | 60.510 | 6 | −424316.87794 |  | −0.435 | 0.3663 |
| Our DFT code | r2scan | 500 | Lu24Au4Ge4O1H2 | 60.510 | 6 | −424316.88305 | 3.7995 3.8003 | −0.431 | 0.3688 |
| Our DFT code | r2scan | 500 | Lu24Au4Ge4O1H2 | 60.510 | 6 | −424316.83234 |  | −0.403 | 2.1422 |
| Our DFT code | r2scan | 500 | Lu24Au4Ge4O1H2 | 60.510 | 6 | −424316.88979 | 3.8035 3.8071 | −0.421 | 0.3544 |
| Our DFT code | r2scan | 500 | Lu24Au4Ge4O1H2 | 60.510 | 6 | −424316.88884 | 3.8027 3.8028 | −0.399 | 0.3760 |
| Our DFT code | r2scan | 500 | Lu24Au4Ge4O1H2 | 60.510 | 6 | −424316.89810 | 3.7976 3.7992 | −0.414 | 0.3744 |
| Our DFT code | r2scan | 500 | Lu24Au4Ge4O1H2 | 60.510 | 6 | −424316.90096 |  | −0.444 | 0.3563 |
| Our DFT code | r2scan | 500 | Lu24Au4Ge4O1H2 | 60.510 | 6 | −424316.90475 | 3.7980 3.8014 | −0.437 | 0.3442 |
| Our DFT code | r2scan | 500 | Lu24Au4Ge4O1H2 | 60.510 | 6 | −424316.18948 |  | −0.475 | 0.3346 |
| Our DFT code | r2scan | 500 | Lu24Au4Ge4O1H2 | 60.510 | 6 | −424316.23374 |  | −0.496 | 0.3356 |
| Our DFT code | r2scan | 500 | Lu24Au4Ge4O1H2 | 60.510 | 6 | −424316.30847 |  | −0.513 | 0.3286 |
| Our DFT code | r2scan | 500 | Lu24Au4Ge4O1H2 | 60.510 | 6 | −424316.45488 |  | −0.569 | 0.3376 |
| Our DFT code | r2scan | 500 | Lu24Au4Ge4O1H2 | 60.510 | 6 | −424316.70943 |  | −0.627 | 0.3526 |
| Our DFT code | r2scan | 500 | Lu24Au4Ge4O1H2 | 60.510 | 6 | −424316.93219 |  | −0.525 | 0.3384 |
| Our DFT code | r2scan | 500 | Lu24Au4Ge4O1H2 | 60.510 | 6 | −424316.96760 |  | −0.448 | 0.3162 |
| Our DFT code | r2scan | 500 | Lu24Au4Ge4O1H2 | 60.510 | 6 | −424317.01267 |  | −0.455 | 0.3252 |
| Our DFT code | r2scan | 500 | Lu24Au4Ge4O1H2 | 60.510 | 6 | −424317.06163 |  | −0.466 | 0.3334 |
| Our DFT code | r2scan | 500 | Lu24Au4Ge4O1H2 | 60.510 | 6 | −424317.11155 |  | −0.469 | 0.3511 |
| Our DFT code | r2scan | 500 | Lu24Au4Ge4O1H2 | 60.510 | 6 | −424317.16247 |  | −0.490 | 0.3711 |
| Our DFT code | r2scan | 500 | Lu24Au4Ge4O1H2 | 60.510 | 6 | −424317.22100 |  | −0.494 | 0.3756 |
| Our DFT code | r2scan | 500 | Lu24Au4Ge4O1H2 | 60.510 | 6 | −424317.25929 |  | −0.488 | 0.3797 |
| Our DFT code | r2scan | 500 | Lu24Au4Ge4O1H2 | 60.510 | 6 | −424317.27494 |  | −0.472 | 0.3799 |
| Our DFT code | r2scan | 500 | Lu24Au4Ge4O1H2 | 60.510 | 6 | −424317.28399 |  | −0.427 | 0.2994 |
| Our DFT code | r2scan | 500 | Lu24Au4Ge4O1H2 | 60.510 | 6 | −424317.27506 |  | −0.473 | 0.3797 |
| Our DFT code | r2scan | 500 | Lu24Au4Ge4O1H2 | 60.510 | 6 | −424317.25174 |  | −0.464 | 0.3679 |
| Our DFT code | r2scan | 500 | Lu24Au4Ge4O1H2 | 60.510 | 6 | −424317.14928 |  | −0.377 | 0.3258 |
| Our DFT code | r2scan | 500 | Lu24Au4Ge4O1H2 | 60.510 | 6 | −424317.09508 |  | −0.442 | 0.3268 |
| Our DFT code | r2scan | 500 | Lu24Au4Ge4O1H2 | 60.510 | 6 | −424317.29598 |  | −0.475 | 0.2866 |
| Our DFT code | r2scan | 500 | Lu24Au4Ge4O1H2 | 60.510 | 6 | −424317.29594 |  | −0.475 | 0.2878 |
| Our DFT code | r2scan | 500 | Lu24Au4Ge4O1H2 | 60.510 | 6 | −424319.92276 |  | −0.465 | 0.2665 |
| Our DFT code | r2scan | 500 | Lu24Au4Ge4O1H2 | 60.510 | 14 | −424317.23207 |  | −0.478 | 0.3873 |
| Our DFT code | r2scan | 500 | Lu24Au4Ge4 | 66.183 | 12 | −423715.76883 |  | −0.458 | 0.3313 |
| Our DFT code | r2scan | 500 | Lu24Au4Ge4O1H2 | 60.510 | 14 | −424317.29844 |  | −0.472 | 0.2844 |
| Our DFT code | r2scan | 500 | Lu24Au4Ge4O1H2 | 60.510 | 14 | −424319.93062 |  | −0.465 | 0.2687 |

Further known sources of error: the slab's atoms that were held still.
